# A search for the first reaction for S3: Np4P3Cl7

Its self-consistent runs, the preliminary ones and those for corrections included. Energies and band edges depend on the program, functional, cutoff and k-points. 33 more runs aren't shown, and the results use them. VASP's pressures are less well converged than its energies
| Program | Functional | Cutoff (eV) | Cell | Å³/atom | k-points | Energy (eV) | Pressure (GPa) | Largest force (eV/Å) |
| --- | --- | --- | --- | --- | --- | --- | --- | --- |
| VASP | r2scan+rvv10 (spin) | 500 | Na4Cl3 | 24.900 | 8 | −42.83400 |  | 0.1456 |
| VASP | r2scan+rvv10 (spin) | 600 | Na4Cl3 | 24.559 | 10 | −42.86605 | −0.041 | 0.0097 |
| VASP | r2scan+rvv10 | 600 | Na4Cl3 | 24.559 | 33 | −42.86296 | 0.029 | 0.0103 |
| VASP | r2scan+rvv10 (spin) | 500 | Na4Cl12 | 23.805 | 9 | −99.46628 |  | 0.0644 |
| VASP | r2scan+rvv10 | 600 | Na4Cl12 | 22.709 | 6 | −99.54727 | 0.018 | 0.0084 |
| VASP | r2scan+rvv10 | 600 | Na4Cl12 | 22.709 | 16 | −99.54665 | 0.100 | 0.0114 |
| VASP | r2scan+rvv10 (spin) | 500 | Na1Cl1 | 21.943 | 10 | −13.30872 |  | 0.0000 |
| VASP | r2scan+rvv10 | 600 | Na1Cl1 | 21.407 | 8 | −13.31157 | 0.001 | 0.0000 |
| VASP | r2scan+rvv10 | 600 | Na1Cl1 | 21.407 | 22 | −13.31333 | 0.087 | 0.0000 |
| VASP | r2scan+rvv10 (spin) | 500 | Na6Cl6 | 22.553 | 6 | −78.98477 |  | 0.0241 |
| VASP | r2scan+rvv10 | 600 | Na6Cl6 | 21.965 | 6 | −79.01155 | −0.010 | 0.0028 |
| VASP | r2scan+rvv10 | 600 | Na6Cl6 | 21.965 | 15 | −79.01200 | 0.091 | 0.0029 |
| VASP | r2scan+rvv10 (spin) | 500 | Na2Cl2 | 29.090 | 10 | −26.09289 |  | 0.0159 |
| VASP | r2scan+rvv10 | 600 | Na2Cl2 | 26.128 | 8 | −26.31276 | 0.032 | 0.0018 |
| VASP | r2scan+rvv10 | 600 | Na2Cl2 | 26.157 | 8 | −26.31260 | −0.001 | 0.0003 |
| VASP | r2scan+rvv10 | 600 | Na2Cl2 | 26.157 | 32 | −26.31268 | 0.099 | 0.0000 |
| VASP | r2scan+rvv10 (spin) | 500 | Na8P56 | 23.816 | 3 | −534.77646 |  | 0.2049 |
| VASP | r2scan+rvv10 | 600 | Na8P56 | 22.982 | 3 | −534.97910 | 0.022 | 0.0154 |
| VASP | r2scan+rvv10 | 600 | Na8P56 | 22.982 | 5 | −534.99745 | 0.079 | 0.0155 |
| VASP | r2scan+rvv10 (spin) | 500 | Na2P30 | 22.743 | 7 | −275.75234 |  | 0.1340 |
| VASP | r2scan+rvv10 | 600 | Na2P30 | 21.357 | 4 | −275.93572 | −0.002 | 0.0172 |
| VASP | r2scan+rvv10 | 600 | Na2P30 | 21.357 | 20 | −275.95438 | 0.027 | 0.0219 |
| VASP | r2scan+rvv10 (spin) | 500 | Na4P20 | 21.281 | 6 | −196.17653 |  | 0.2579 |
| VASP | r2scan+rvv10 | 600 | Na4P20 | 20.596 | 5 | −196.34558 | 0.007 | 0.0128 |
| VASP | r2scan+rvv10 | 600 | Na4P20 | 20.596 | 16 | −196.33758 | 0.071 | 0.0164 |
